# A comparison of methods: Al3Co2Cu9B2P2Cl36 (part 1 of 2)

The nominal charges in Al3Co2Cu9B2P2Cl36 are Al +3, Co +3, Cu +1, B +3, P +3 and Cl -1.

VASP's OUTCAR for polymorph F1, relaxed in r2SCAN+D3(BJ)
  FREE ENERGIE OF THE ION-ELECTRON SYSTEM (eV)
  ---------------------------------------------------
  free  energy   TOTEN  =      -456.21947328 eV
  energy  without entropy=     -456.21947328  energy(sigma->0) =     -456.21947328
 Edisp (eV)   -5.38339
  in kB      -3.08483    -3.11339    -3.11587    -0.00361     0.01141     0.01384
  external pressure =       -3.10 kB  Pullay stress =        0.00 kB
 VOLUME and BASIS-vectors are now :
 -----------------------------------------------------------------------------
  energy-cutoff  :      600.00
  volume of cell :     1252.55
      direct lattice vectors                 reciprocal lattice vectors
    11.455367124 -0.004724596 -0.015130754     0.087238954 -0.038291172 -0.030721703
     4.615651935 10.534532043 -0.023271251     0.000009226  0.094871854 -0.022638830
     4.736501687  2.473412615 10.367185222     0.000127345  0.000157074  0.096362542
  length of vectors
    11.455378091 11.501354255 11.663222009     0.100103307  0.097535559  0.096362754

VASP's OUTCAR for polymorph F1, relaxed in r2SCAN+D4
  FREE ENERGIE OF THE ION-ELECTRON SYSTEM (eV)
  ---------------------------------------------------
  free  energy   TOTEN  =      -455.45690403 eV
  energy  without entropy=     -455.45690403  energy(sigma->0) =     -455.45690403
  Edisp (eV):   -4.58842
  in kB      -2.67539    -2.69253    -2.63236    -0.02672    -0.01525    -0.00853
  external pressure =       -2.67 kB  Pullay stress =        0.00 kB
 VOLUME and BASIS-vectors are now :
 -----------------------------------------------------------------------------
  energy-cutoff  :      600.00
  volume of cell :     1261.21
      direct lattice vectors                 reciprocal lattice vectors
    11.478319613 -0.004865745 -0.019661896     0.087052100 -0.038228250 -0.030625907
     4.624778970 10.556757814 -0.031661167     0.000001554  0.094657839 -0.022517611
     4.741896006  2.472175725 10.392673675     0.000164699  0.000216050  0.096095089
  length of vectors
    11.478337484 11.525394505 11.687809746     0.099887003  0.097299277  0.096095473

VASP's OUTCAR for polymorph F2, relaxed in r2SCAN+D3(BJ)
  FREE ENERGIE OF THE ION-ELECTRON SYSTEM (eV)
  ---------------------------------------------------
  free  energy   TOTEN  =      -456.12221175 eV
  energy  without entropy=     -456.12221175  energy(sigma->0) =     -456.12221175
 Edisp (eV)   -5.31544
  in kB      -2.41467    -2.42532    -2.36151     0.01391    -0.02087     0.00891
  external pressure =       -2.40 kB  Pullay stress =        0.00 kB
 VOLUME and BASIS-vectors are now :
 -----------------------------------------------------------------------------
  energy-cutoff  :      600.00
  volume of cell :     1268.95
      direct lattice vectors                 reciprocal lattice vectors
    11.405095675  0.003781828 -0.000941354     0.087689797 -0.035954030 -0.027031478
     4.410743144 10.747940956  0.012776801    -0.000033442  0.093091861 -0.031175711
     4.615561040  3.470196200 10.357187140     0.000008011 -0.000118108  0.096587313
  length of vectors
    11.405096341 11.617790372 11.858203525     0.098554014  0.098173422  0.096587386

VASP's OUTCAR for polymorph F2, relaxed in r2SCAN+D4
  FREE ENERGIE OF THE ION-ELECTRON SYSTEM (eV)
  ---------------------------------------------------
  free  energy   TOTEN  =      -455.36871855 eV
  energy  without entropy=     -455.36871855  energy(sigma->0) =     -455.36871855
  Edisp (eV):   -4.51177
  in kB      -2.54606    -2.54193    -2.50325     0.01958    -0.00696    -0.00411
  external pressure =       -2.53 kB  Pullay stress =        0.00 kB
 VOLUME and BASIS-vectors are now :
 -----------------------------------------------------------------------------
  energy-cutoff  :      600.00
  volume of cell :     1282.28
      direct lattice vectors                 reciprocal lattice vectors
    11.434526327  0.002434889  0.002081657     0.087466947 -0.035754413 -0.026925067
     4.420850274 10.795675630  0.025449657    -0.000014067  0.092708920 -0.031168818
     4.629806458  3.496279111 10.397286330    -0.000017477 -0.000219767  0.096260625
  length of vectors
    11.434526775 11.665812323 11.906411655     0.098253774  0.097808176  0.096260878

VASP's OUTCAR for polymorph S166, relaxed in r2SCAN+D3(BJ)
  FREE ENERGIE OF THE ION-ELECTRON SYSTEM (eV)
  ---------------------------------------------------
  free  energy   TOTEN  =      -455.79497055 eV
  energy  without entropy=     -455.79497055  energy(sigma->0) =     -455.79497055
 Edisp (eV)   -5.20371
  in kB      -2.20607    -2.25270    -2.20933    -0.00998     0.03005     0.02094
  external pressure =       -2.22 kB  Pullay stress =        0.00 kB
 VOLUME and BASIS-vectors are now :
 -----------------------------------------------------------------------------
  energy-cutoff  :      600.00
  volume of cell :     1292.14
      direct lattice vectors                 reciprocal lattice vectors
    11.658828329 -0.005689058  0.015462173     0.085801784 -0.038083872 -0.036536516
     4.774584296 10.761812683 -0.005026342     0.000075865  0.092876734 -0.023031065
     5.518089418  2.549824553 10.300783131    -0.000128757  0.000102486  0.097123603
  length of vectors
    11.658839970 11.773414657 11.960645852     0.100733532  0.095689725  0.097123742

VASP's OUTCAR for polymorph S166, relaxed in r2SCAN+D4
  FREE ENERGIE OF THE ION-ELECTRON SYSTEM (eV)
  ---------------------------------------------------
  free  energy   TOTEN  =      -455.07252573 eV
  energy  without entropy=     -455.07252573  energy(sigma->0) =     -455.07252573
  Edisp (eV):   -4.42305
  in kB      -2.53782    -2.54862    -2.50509     0.01213    -0.00277     0.02026
  external pressure =       -2.53 kB  Pullay stress =        0.00 kB
 VOLUME and BASIS-vectors are now :
 -----------------------------------------------------------------------------
  energy-cutoff  :      600.00
  volume of cell :     1307.80
      direct lattice vectors                 reciprocal lattice vectors
    11.689745886 -0.003049590  0.004393327     0.085549025 -0.037777814 -0.036774978
     4.771032134 10.807828907 -0.003779796     0.000032613  0.092503232 -0.022566454
     5.563780336  2.523183046 10.350941379    -0.000036298  0.000049813  0.096616939
  length of vectors
    11.689747110 11.814056356 12.019321601     0.100489790  0.095216038  0.096616958

VASP's OUTCAR for polymorph F3, relaxed in r2SCAN+D3(BJ)
  FREE ENERGIE OF THE ION-ELECTRON SYSTEM (eV)
  ---------------------------------------------------
  free  energy   TOTEN  =      -456.00298147 eV
  energy  without entropy=     -456.00298147  energy(sigma->0) =     -456.00298147
 Edisp (eV)   -5.32100
  in kB      -2.37351    -2.42212    -2.27755     0.02740     0.07530    -0.03967
  external pressure =       -2.36 kB  Pullay stress =        0.00 kB
 VOLUME and BASIS-vectors are now :
 -----------------------------------------------------------------------------
  energy-cutoff  :      600.00
  volume of cell :     1265.75
      direct lattice vectors                 reciprocal lattice vectors
    11.419060739 -0.000808744  0.010460776     0.087598596 -0.037321740 -0.030960603
     4.530192686 10.626082113  0.008224898     0.000029787  0.094114900 -0.025239995
     4.880545285  2.797389433 10.436666113    -0.000087824 -0.000036762  0.095866961
  length of vectors
    11.419065559 11.551464603 11.856184440     0.100124848  0.097440611  0.095867009

VASP's OUTCAR for polymorph F3, relaxed in r2SCAN+D4
  FREE ENERGIE OF THE ION-ELECTRON SYSTEM (eV)
  ---------------------------------------------------
  free  energy   TOTEN  =      -455.25475193 eV
  energy  without entropy=     -455.25475193  energy(sigma->0) =     -455.25475193
  Edisp (eV):   -4.53449
  in kB      -1.66266    -1.64801    -1.66867    -0.00276     0.03128     0.01289
  external pressure =       -1.66 kB  Pullay stress =        0.00 kB
 VOLUME and BASIS-vectors are now :
 -----------------------------------------------------------------------------
  energy-cutoff  :      600.00
  volume of cell :     1275.42
      direct lattice vectors                 reciprocal lattice vectors
    11.442064211 -0.002645761  0.016799592     0.087433607 -0.037251889 -0.030923555
     4.537611708 10.647148163  0.003666312     0.000058549  0.093905550 -0.025088277
     4.895684567  2.795405782 10.474643552    -0.000140250  0.000026877  0.095527020
  length of vectors
    11.442076849 11.573750363 11.895384753     0.099943009  0.097199164  0.095527127

VASP's OUTCAR for polymorph S476, relaxed in r2SCAN+D3(BJ)
  FREE ENERGIE OF THE ION-ELECTRON SYSTEM (eV)
  ---------------------------------------------------
  free  energy   TOTEN  =      -455.57465783 eV
  energy  without entropy=     -455.57465783  energy(sigma->0) =     -455.57465783
 Edisp (eV)   -5.01333
  in kB      -2.34800    -2.23707    -2.34678    -0.00942     0.04702     0.00568
  external pressure =       -2.31 kB  Pullay stress =        0.00 kB
 VOLUME and BASIS-vectors are now :
 -----------------------------------------------------------------------------
  energy-cutoff  :      600.00
  volume of cell :     1339.35
      direct lattice vectors                 reciprocal lattice vectors
    11.138398909  0.000605294 -0.008708757     0.089751416 -0.034804790 -0.038351187
     4.149034986 10.693391577  0.005228510    -0.000012655  0.093525345 -0.009684724
     5.255456112  1.164837562 11.241964885     0.000069533 -0.000070460  0.088927217
  length of vectors
    11.138402330 11.470097736 12.464286581     0.103621927  0.094025445  0.088927272

VASP's OUTCAR for polymorph S476, relaxed in r2SCAN+D4
  FREE ENERGIE OF THE ION-ELECTRON SYSTEM (eV)
  ---------------------------------------------------
  free  energy   TOTEN  =      -454.88407497 eV
  energy  without entropy=     -454.88407497  energy(sigma->0) =     -454.88407497
  Edisp (eV):   -4.26668
  in kB      -2.36853    -2.21478    -2.18792     0.00011    -0.06983    -0.04632
  external pressure =       -2.26 kB  Pullay stress =        0.00 kB
 VOLUME and BASIS-vectors are now :
 -----------------------------------------------------------------------------
  energy-cutoff  :      600.00
  volume of cell :     1355.99
      direct lattice vectors                 reciprocal lattice vectors
    11.190287004  0.012472127 -0.014431087     0.089352846 -0.034858348 -0.038165142
     4.179718694 10.727139795 -0.012068860    -0.000116197  0.093256075 -0.009505598
     5.275469678  1.157730181 11.293595466     0.000114052  0.000055115  0.088486835
  length of vectors
    11.190303259 11.512676587 12.518634832     0.103226031  0.093739348  0.088486925

VASP's OUTCAR for polymorph S476, relaxed in r2SCAN+rVV10
  FREE ENERGIE OF THE ION-ELECTRON SYSTEM (eV)
  ---------------------------------------------------
  free  energy   TOTEN  =      -437.15550083 eV
  energy  without entropy=     -437.15550083  energy(sigma->0) =     -437.15550083
  in kB      -2.93242    -2.77339    -2.77000    -0.04793     0.03337    -0.05517
  external pressure =       -2.83 kB  Pullay stress =        0.00 kB
 VOLUME and BASIS-vectors are now :
 -----------------------------------------------------------------------------
  energy-cutoff  :      600.00
  volume of cell :     1324.84
      direct lattice vectors                 reciprocal lattice vectors
    11.133655753 -0.002328218  0.182930962     0.090623408 -0.034803077 -0.049476927
     4.148361785 10.656944520  0.101951010    -0.000144324  0.093796254  0.009977682
     5.688190922 -1.188474422 11.254656544    -0.001471668 -0.000283977  0.089565916
  length of vectors
    11.135158714 11.436335340 12.666304960     0.108957894  0.094325565  0.089578456

VASP's OUTCAR for polymorph S1177, relaxed in r2SCAN+D3(BJ)
  FREE ENERGIE OF THE ION-ELECTRON SYSTEM (eV)
  ---------------------------------------------------
  free  energy   TOTEN  =      -455.13947041 eV
  energy  without entropy=     -455.13947041  energy(sigma->0) =     -455.13947041
 Edisp (eV)   -4.84537
  in kB      -2.28550    -2.29818    -2.30606    -0.01803     0.05962     0.04286
  external pressure =       -2.30 kB  Pullay stress =        0.00 kB
 VOLUME and BASIS-vectors are now :
 -----------------------------------------------------------------------------
  energy-cutoff  :      600.00
  volume of cell :     1390.28
      direct lattice vectors                 reciprocal lattice vectors
    11.761897799  0.024547248 -0.000699910     0.084931916  0.044011697  0.058408301
    -5.755675756 11.084674509  0.016868089    -0.000185955  0.090066545  0.033872548
    -5.241149752 -4.014748405 10.646376768     0.000005878 -0.000139808  0.093878841
  length of vectors
    11.761923435 12.489919812 12.527297943     0.112080281  0.096225603  0.093878946

VASP's OUTCAR for polymorph S1177, relaxed in r2SCAN+D4
  FREE ENERGIE OF THE ION-ELECTRON SYSTEM (eV)
  ---------------------------------------------------
  free  energy   TOTEN  =      -454.48653645 eV
  energy  without entropy=     -454.48653645  energy(sigma->0) =     -454.48653645
  Edisp (eV):   -4.13253
  in kB      -2.32255    -2.37170    -2.37365     0.02719     0.03803     0.02448
  external pressure =       -2.36 kB  Pullay stress =        0.00 kB
 VOLUME and BASIS-vectors are now :
 -----------------------------------------------------------------------------
  energy-cutoff  :      600.00
  volume of cell :     1408.94
      direct lattice vectors                 reciprocal lattice vectors
    11.827831060  0.053897635 -0.003445362     0.084364422  0.043645259  0.058196646
    -5.760285408 11.111490225  0.017170703    -0.000399092  0.089737891  0.033744532
    -5.283036117 -4.043745148 10.691176243     0.000027828 -0.000130059  0.093499636
  length of vectors
    11.827954363 12.515845869 12.592203735     0.111396203  0.095873572  0.093499731

VASP's OUTCAR for polymorph S739, relaxed in r2SCAN+D3(BJ)
  FREE ENERGIE OF THE ION-ELECTRON SYSTEM (eV)
  ---------------------------------------------------
  free  energy   TOTEN  =      -455.57556521 eV
  energy  without entropy=     -455.57556521  energy(sigma->0) =     -455.57556521
 Edisp (eV)   -4.92679
  in kB      -2.31252    -2.28084    -2.29107     0.01568     0.02141     0.00149
  external pressure =       -2.29 kB  Pullay stress =        0.00 kB
 VOLUME and BASIS-vectors are now :
 -----------------------------------------------------------------------------
  energy-cutoff  :      600.00
  volume of cell :     1364.03
      direct lattice vectors                 reciprocal lattice vectors
    11.494344938 -0.007211733  0.006964247     0.086996183 -0.031671104 -0.027647375
     4.043458448 11.108274777 -0.001659108     0.000071326  0.089993354 -0.024530137
     4.453535967  2.908195404 10.682203107    -0.000056706  0.000034625  0.093627863
  length of vectors
    11.494349310 11.821308197 11.933190954     0.096621799  0.093276666  0.093627886

VASP's OUTCAR for polymorph S739, relaxed in r2SCAN+D4
  FREE ENERGIE OF THE ION-ELECTRON SYSTEM (eV)
  ---------------------------------------------------
  free  energy   TOTEN  =      -454.90066894 eV
  energy  without entropy=     -454.90066894  energy(sigma->0) =     -454.90066894
  Edisp (eV):   -4.18556
  in kB      -2.42096    -2.40585    -2.42244     0.02597     0.00730    -0.01000
  external pressure =       -2.42 kB  Pullay stress =        0.00 kB
 VOLUME and BASIS-vectors are now :
 -----------------------------------------------------------------------------
  energy-cutoff  :      600.00
  volume of cell :     1384.66
      direct lattice vectors                 reciprocal lattice vectors
    11.541117906 -0.022556428  0.016345472     0.086624258 -0.031446069 -0.027535502
     4.045110961 11.145887100 -0.003253948     0.000209629  0.089636014 -0.024318068
     4.476442586  2.908843238 10.760538577    -0.000131521  0.000074873  0.092966625
  length of vectors
    11.541151523 11.857222800 12.012039697     0.096181189  0.092876409  0.092966748

VASP's OUTCAR for polymorph S739, relaxed in r2SCAN+rVV10
  FREE ENERGIE OF THE ION-ELECTRON SYSTEM (eV)
  ---------------------------------------------------
  free  energy   TOTEN  =      -437.13183460 eV
  energy  without entropy=     -437.13183460  energy(sigma->0) =     -437.13183460
  in kB      -2.19813    -2.08442    -2.23670     0.04215    -0.04791     0.02113
  external pressure =       -2.17 kB  Pullay stress =        0.00 kB
 VOLUME and BASIS-vectors are now :
 -----------------------------------------------------------------------------
  energy-cutoff  :      600.00
  volume of cell :     1348.96
      direct lattice vectors                 reciprocal lattice vectors
    11.462856266  0.041111327  0.027283625     0.087418324 -0.034737168 -0.023295810
     4.397120400 11.028897823  0.054783354    -0.000267747  0.090899228 -0.024477964
     4.003539610  2.894953881 10.706655815    -0.000221397 -0.000376589  0.093584458
  length of vectors
    11.462962458 11.873258029 11.791588787     0.096908870  0.094137729  0.093585477

VASP's OUTCAR for polymorph S399, relaxed in r2SCAN+D3(BJ)
  FREE ENERGIE OF THE ION-ELECTRON SYSTEM (eV)
  ---------------------------------------------------
  free  energy   TOTEN  =      -455.98203154 eV
  energy  without entropy=     -455.98203154  energy(sigma->0) =     -455.98203154
 Edisp (eV)   -5.19735
  in kB      -2.57952    -2.57233    -2.52639    -0.01947     0.04672     0.01956
  external pressure =       -2.56 kB  Pullay stress =        0.00 kB
 VOLUME and BASIS-vectors are now :
 -----------------------------------------------------------------------------
  energy-cutoff  :      600.00
  volume of cell :     1295.30
      direct lattice vectors                 reciprocal lattice vectors
    11.523693047 -0.011637252  0.019636274     0.086795653 -0.034472871 -0.030944109
     4.296639991 10.811238901  0.007601827     0.000136811  0.092459891 -0.025493219
     4.844321460  2.860634314 10.401067491    -0.000163962 -0.000002494  0.096221030
  length of vectors
    11.523715653 11.633746583 11.825095519     0.098383952  0.095910137  0.096221169

VASP's OUTCAR for polymorph S399, relaxed in r2SCAN+D4
  FREE ENERGIE OF THE ION-ELECTRON SYSTEM (eV)
  ---------------------------------------------------
  free  energy   TOTEN  =      -455.25492631 eV
  energy  without entropy=     -455.25492631  energy(sigma->0) =     -455.25492631
  Edisp (eV):   -4.40710
  in kB      -2.81202    -2.85391    -2.77597    -0.06491     0.06629     0.06319
  external pressure =       -2.81 kB  Pullay stress =        0.00 kB
 VOLUME and BASIS-vectors are now :
 -----------------------------------------------------------------------------
  energy-cutoff  :      600.00
  volume of cell :     1313.17
      direct lattice vectors                 reciprocal lattice vectors
    11.578677571 -0.022547202  0.037831170     0.086400054 -0.034246522 -0.030940891
     4.306955340 10.854134023  0.013084108     0.000262140  0.092057354 -0.025365242
     4.881064355  2.867238368 10.456430739    -0.000312922  0.000008712  0.095778611
  length of vectors
    11.578761327 11.677425268 11.890449483     0.097954746  0.095488327  0.095779123

VASP's OUTCAR for polymorph S399, relaxed in r2SCAN+rVV10
  FREE ENERGIE OF THE ION-ELECTRON SYSTEM (eV)
  ---------------------------------------------------
  free  energy   TOTEN  =      -437.60074544 eV
  energy  without entropy=     -437.60074544  energy(sigma->0) =     -437.60074544
  in kB      -2.40665    -2.39603    -2.29096     0.01919     0.04471     0.00547
  external pressure =       -2.36 kB  Pullay stress =        0.00 kB
 VOLUME and BASIS-vectors are now :
 -----------------------------------------------------------------------------
  energy-cutoff  :      600.00
  volume of cell :     1276.29
      direct lattice vectors                 reciprocal lattice vectors
    11.466911690 -0.007080859 -0.072049750     0.086988827 -0.034906428 -0.031362150
     4.292728146 10.758027267 -0.067116401    -0.000105784  0.092834102 -0.025959377
     4.872411488  2.886329311 10.302033246     0.000607688  0.000360676  0.096679756
  length of vectors
    11.467140228 11.583055306 11.755984842     0.098838753  0.096395389  0.096682339

VASP's OUTCAR for polymorph S844, relaxed in r2SCAN+D3(BJ)
  FREE ENERGIE OF THE ION-ELECTRON SYSTEM (eV)
  ---------------------------------------------------
  free  energy   TOTEN  =      -455.52955669 eV
  energy  without entropy=     -455.52955669  energy(sigma->0) =     -455.52955669
 Edisp (eV)   -4.97575
  in kB      -2.40542    -2.36220    -2.39329     0.00989     0.00241    -0.00816
  external pressure =       -2.39 kB  Pullay stress =        0.00 kB
 VOLUME and BASIS-vectors are now :
 -----------------------------------------------------------------------------
  energy-cutoff  :      600.00
  volume of cell :     1354.42
      direct lattice vectors                 reciprocal lattice vectors
    11.631829697 -0.007822010  0.013596779     0.085982540 -0.034895459 -0.029949414
     4.496861177 11.067214632  0.015226165     0.000097400  0.090360515 -0.031341134
     5.146662208  3.645920736 10.527652145    -0.000111190 -0.000085620  0.095071950
  length of vectors
    11.631840274 11.945929515 12.272421505     0.097507218  0.095641512  0.095072054

VASP's OUTCAR for polymorph S844, relaxed in r2SCAN+D4
  FREE ENERGIE OF THE ION-ELECTRON SYSTEM (eV)
  ---------------------------------------------------
  free  energy   TOTEN  =      -454.84263049 eV
  energy  without entropy=     -454.84263049  energy(sigma->0) =     -454.84263049
  Edisp (eV):   -4.20619
  in kB      -2.54172    -2.59960    -2.48777    -0.00941    -0.02824     0.02448
  external pressure =       -2.54 kB  Pullay stress =        0.00 kB
 VOLUME and BASIS-vectors are now :
 -----------------------------------------------------------------------------
  energy-cutoff  :      600.00
  volume of cell :     1380.53
      direct lattice vectors                 reciprocal lattice vectors
    11.709064453 -0.020490111  0.039603286     0.085444697 -0.034512856 -0.029912541
     4.514713047 11.138811429  0.044332495     0.000263066  0.089794213 -0.031319623
     5.200335982  3.683576789 10.604594874    -0.000320196 -0.000246495  0.094541387
  length of vectors
    11.709149355 12.019056507 12.372132586     0.096884950  0.095099888  0.094542251

VASP's OUTCAR for polymorph S647, relaxed in r2SCAN+D3(BJ)
  FREE ENERGIE OF THE ION-ELECTRON SYSTEM (eV)
  ---------------------------------------------------
  free  energy   TOTEN  =      -455.70629193 eV
  energy  without entropy=     -455.70629193  energy(sigma->0) =     -455.70629193
 Edisp (eV)   -5.18352
  in kB      -2.66317    -2.64422    -2.77296    -0.04516     0.00056    -0.00674
  external pressure =       -2.69 kB  Pullay stress =        0.00 kB
 VOLUME and BASIS-vectors are now :
 -----------------------------------------------------------------------------
  energy-cutoff  :      600.00
  volume of cell :     1300.00
      direct lattice vectors                 reciprocal lattice vectors
    11.591310042  0.027939122 -0.062684602     0.086221192 -0.033337412 -0.024166201
     4.219403284 10.895906889  0.023199492    -0.000407978  0.092008883 -0.034431866
     4.382775191  3.872190315 10.295341896     0.000525889 -0.000410312  0.097061755
  length of vectors
    11.591513208 11.684377999 11.840466248     0.095548324  0.098241307  0.097064047

VASP's OUTCAR for polymorph S647, relaxed in r2SCAN+D4
  FREE ENERGIE OF THE ION-ELECTRON SYSTEM (eV)
  ---------------------------------------------------
  free  energy   TOTEN  =      -454.96399730 eV
  energy  without entropy=     -454.96399730  energy(sigma->0) =     -454.96399730
  Edisp (eV):   -4.41212
  in kB      -2.50696    -2.44978    -2.61788    -0.03589     0.05621    -0.04455
  external pressure =       -2.52 kB  Pullay stress =        0.00 kB
 VOLUME and BASIS-vectors are now :
 -----------------------------------------------------------------------------
  energy-cutoff  :      600.00
  volume of cell :     1313.07
      direct lattice vectors                 reciprocal lattice vectors
    11.578930705 -0.005110445 -0.038725312     0.086268349 -0.033036368 -0.024168447
     4.183877956 10.909643049  0.021567727    -0.000073361  0.091757465 -0.034044066
     4.388702780  3.858710121 10.390753480     0.000321666 -0.000313581  0.096220002
  length of vectors
    11.578996590 11.684417460 11.921330202     0.095486876  0.097869485  0.096221051

VASP's OUTCAR for polymorph S647, relaxed in r2SCAN+rVV10
  FREE ENERGIE OF THE ION-ELECTRON SYSTEM (eV)
  ---------------------------------------------------
  free  energy   TOTEN  =      -437.30457942 eV
  energy  without entropy=     -437.30457942  energy(sigma->0) =     -437.30457942
  in kB      -2.80870    -2.82250    -2.85164     0.00903     0.02275     0.02022
  external pressure =       -2.83 kB  Pullay stress =        0.00 kB
 VOLUME and BASIS-vectors are now :
 -----------------------------------------------------------------------------
  energy-cutoff  :      600.00
  volume of cell :     1281.20
      direct lattice vectors                 reciprocal lattice vectors
    11.489028805 -0.024799249  0.011663269     0.086991963 -0.033659465 -0.024683980
     4.179433267 10.783928027  0.024139481     0.000234411  0.092715336 -0.033770883
     4.388487051  3.756491236 10.343616108    -0.000098638 -0.000178421  0.096784635
  length of vectors
    11.489061490 11.565524149 11.847381111     0.096487616  0.098674521  0.096784850

VASP's OUTCAR for polymorph S186, relaxed in r2SCAN+D3(BJ)
  FREE ENERGIE OF THE ION-ELECTRON SYSTEM (eV)
  ---------------------------------------------------
  free  energy   TOTEN  =      -455.94733495 eV
  energy  without entropy=     -455.94733495  energy(sigma->0) =     -455.94733495
 Edisp (eV)   -5.32482
  in kB      -2.77429    -2.73008    -2.69173     0.01248     0.00201    -0.00632
  external pressure =       -2.73 kB  Pullay stress =        0.00 kB
 VOLUME and BASIS-vectors are now :
 -----------------------------------------------------------------------------
  energy-cutoff  :      600.00
  volume of cell :     1263.48
      direct lattice vectors                 reciprocal lattice vectors
    11.408013563  0.000537003 -0.021554171     0.087617000 -0.037850097 -0.022473667
     4.597031985 10.646220240 -0.008112520    -0.000064663  0.093933676 -0.031883772
     4.192010318  3.531433997 10.395555200     0.000181615 -0.000005174  0.096123480
  length of vectors
    11.408033938 11.596325896 11.752086814     0.098053222  0.099197351  0.096123652

VASP's OUTCAR for polymorph S186, relaxed in r2SCAN+D4
  FREE ENERGIE OF THE ION-ELECTRON SYSTEM (eV)
  ---------------------------------------------------
  free  energy   TOTEN  =      -455.19769929 eV
  energy  without entropy=     -455.19769929  energy(sigma->0) =     -455.19769929
  Edisp (eV):   -4.52824
  in kB      -2.70791    -2.65474    -2.53931     0.01281     0.01898    -0.01423
  external pressure =       -2.63 kB  Pullay stress =        0.00 kB
 VOLUME and BASIS-vectors are now :
 -----------------------------------------------------------------------------
  energy-cutoff  :      600.00
  volume of cell :     1275.59
      direct lattice vectors                 reciprocal lattice vectors
    11.435795135 -0.000161149 -0.037293605     0.087371663 -0.037722436 -0.022242096
     4.607574234 10.677337590 -0.009161205    -0.000102376  0.093673202 -0.031797431
     4.187727843  3.546750576 10.435017797     0.000312167 -0.000052577  0.095723767
  length of vectors
    11.435855945 11.629074007 11.790084840     0.097731778  0.098922980  0.095724290

VASP's OUTCAR for polymorph S186, relaxed in r2SCAN+rVV10
  FREE ENERGIE OF THE ION-ELECTRON SYSTEM (eV)
  ---------------------------------------------------
  free  energy   TOTEN  =      -437.58412940 eV
  energy  without entropy=     -437.58412940  energy(sigma->0) =     -437.58412940
  in kB      -2.44390    -2.54504    -2.51462     0.03865     0.03007     0.04891
  external pressure =       -2.50 kB  Pullay stress =        0.00 kB
 VOLUME and BASIS-vectors are now :
 -----------------------------------------------------------------------------
  energy-cutoff  :      600.00
  volume of cell :     1249.22
      direct lattice vectors                 reciprocal lattice vectors
    11.372956587  0.014489858 -0.017992726     0.087939469 -0.037745253 -0.023073707
     4.568961425 10.619304613  0.041766176    -0.000170237  0.094365693 -0.031610189
     4.210490862  3.477462511 10.358570651     0.000153436 -0.000446049  0.096625791
  length of vectors
    11.372980050 11.560570201 11.709866129     0.098440085  0.099519431  0.096626942

VASP's OUTCAR for polymorph S369, relaxed in r2SCAN+D3(BJ)
  FREE ENERGIE OF THE ION-ELECTRON SYSTEM (eV)
  ---------------------------------------------------
  free  energy   TOTEN  =      -455.65574860 eV
  energy  without entropy=     -455.65574860  energy(sigma->0) =     -455.65574860
 Edisp (eV)   -5.05725
  in kB      -2.40232    -2.39198    -2.43037     0.04007    -0.04595     0.04111
  external pressure =       -2.41 kB  Pullay stress =        0.00 kB
 VOLUME and BASIS-vectors are now :
 -----------------------------------------------------------------------------
  energy-cutoff  :      600.00
  volume of cell :     1328.03
      direct lattice vectors                 reciprocal lattice vectors
    11.324115032  0.001180965  0.007286738     0.088330976 -0.035630273 -0.031297456
     4.353937162 10.804668797 -0.012326248    -0.000001787  0.092539361 -0.012220682
     4.424559345  1.433635226 10.855349712    -0.000059295  0.000128996  0.092127610
  length of vectors
    11.324117438 11.648939375 11.809769377     0.100256713  0.093342800  0.092127719

VASP's OUTCAR for polymorph S369, relaxed in r2SCAN+D4
  FREE ENERGIE OF THE ION-ELECTRON SYSTEM (eV)
  ---------------------------------------------------
  free  energy   TOTEN  =      -454.96219473 eV
  energy  without entropy=     -454.96219473  energy(sigma->0) =     -454.96219473
  Edisp (eV):   -4.31383
  in kB      -2.34035    -2.27815    -2.35231     0.05476    -0.06701     0.04879
  external pressure =       -2.32 kB  Pullay stress =        0.00 kB
 VOLUME and BASIS-vectors are now :
 -----------------------------------------------------------------------------
  energy-cutoff  :      600.00
  volume of cell :     1342.18
      direct lattice vectors                 reciprocal lattice vectors
    11.357252135 -0.002708277  0.010670965     0.088070380 -0.035509711 -0.031270450
     4.362967541 10.846966128 -0.029562290     0.000033266  0.092145540 -0.012019037
     4.440235612  1.419330446 10.893774442    -0.000086179  0.000284838  0.091793563
  length of vectors
    11.357257471 11.691579615 11.849241022     0.099975860  0.092926094  0.091794046

VASP's OUTCAR for polymorph S369, relaxed in r2SCAN+rVV10
  FREE ENERGIE OF THE ION-ELECTRON SYSTEM (eV)
  ---------------------------------------------------
  free  energy   TOTEN  =      -437.25572661 eV
  energy  without entropy=     -437.25572661  energy(sigma->0) =     -437.25572661
  in kB      -2.39888    -2.48896    -2.48690     0.03512    -0.03288     0.06596
  external pressure =       -2.46 kB  Pullay stress =        0.00 kB
 VOLUME and BASIS-vectors are now :
 -----------------------------------------------------------------------------
  energy-cutoff  :      600.00
  volume of cell :     1313.69
      direct lattice vectors                 reciprocal lattice vectors
    11.283336537  0.038581525  0.060925183     0.088913780 -0.035415501 -0.030820012
     4.300323473 10.769610688  0.030722181    -0.000251437  0.092989413 -0.012320491
     4.338150107  1.449273382 10.849917282    -0.000498563 -0.000064438  0.092374550
  length of vectors
    11.283566981 11.596475335 11.774576201     0.100547457  0.093802391  0.092375918

VASP's OUTCAR for polymorph S356, relaxed in r2SCAN+D3(BJ)
  FREE ENERGIE OF THE ION-ELECTRON SYSTEM (eV)
  ---------------------------------------------------
  free  energy   TOTEN  =      -455.66084727 eV
  energy  without entropy=     -455.66084727  energy(sigma->0) =     -455.66084727
 Edisp (eV)   -5.37277
  in kB      -2.60413    -2.62573    -2.61958    -0.00258    -0.00076    -0.00012
  external pressure =       -2.62 kB  Pullay stress =        0.00 kB
 VOLUME and BASIS-vectors are now :
 -----------------------------------------------------------------------------
  energy-cutoff  :      600.00
  volume of cell :     1254.92
      direct lattice vectors                 reciprocal lattice vectors
    11.395167505  0.000559642  0.000793466     0.087760386 -0.034389547 -0.031578853
     4.203300916 10.725011108  0.001742923    -0.000002798  0.093245251 -0.025582366
     4.799248834  2.817556546 10.269196213    -0.000006780 -0.000013169  0.097385387
  length of vectors
    11.395167546 11.519271023 11.680231382     0.099406993  0.096690921  0.097385388

VASP's OUTCAR for polymorph S356, relaxed in r2SCAN+D4
  FREE ENERGIE OF THE ION-ELECTRON SYSTEM (eV)
  ---------------------------------------------------
  free  energy   TOTEN  =      -454.90289553 eV
  energy  without entropy=     -454.90289553  energy(sigma->0) =     -454.90289553
  Edisp (eV):   -4.56402
  in kB      -2.59676    -2.60706    -2.58801     0.01231    -0.01623     0.00650
  external pressure =       -2.60 kB  Pullay stress =        0.00 kB
 VOLUME and BASIS-vectors are now :
 -----------------------------------------------------------------------------
  energy-cutoff  :      600.00
  volume of cell :     1267.75
      direct lattice vectors                 reciprocal lattice vectors
    11.437770417  0.001216335  0.002275635     0.087439536 -0.034270997 -0.031484647
     4.219632462 10.761424890  0.005016373    -0.000004805  0.092938281 -0.025527418
     4.818688425  2.829942013 10.302130405    -0.000019312 -0.000037684  0.097086686
  length of vectors
    11.437770708 11.559134437 11.720163003     0.099052797  0.096380357  0.097086696

VASP's OUTCAR for polymorph S356, relaxed in r2SCAN+rVV10
  FREE ENERGIE OF THE ION-ELECTRON SYSTEM (eV)
  ---------------------------------------------------
  free  energy   TOTEN  =      -437.31178551 eV
  energy  without entropy=     -437.31178551  energy(sigma->0) =     -437.31178551
  in kB      -2.25388    -2.25061    -2.31877    -0.06188    -0.00649    -0.01757
  external pressure =       -2.27 kB  Pullay stress =        0.00 kB
 VOLUME and BASIS-vectors are now :
 -----------------------------------------------------------------------------
  energy-cutoff  :      600.00
  volume of cell :     1238.89
      direct lattice vectors                 reciprocal lattice vectors
    11.337190055 -0.022653320 -0.018926451     0.088082778 -0.034687473 -0.031861209
     4.202742836 10.673120051 -0.001076570     0.000144335  0.093633897 -0.025613152
     4.796654390  2.789328079 10.223965522     0.000163073 -0.000054353  0.097747729
  length of vectors
    11.337228486 11.470768942 11.632614300     0.099884599  0.097073998  0.097747880

VASP's OUTCAR for polymorph S1808, relaxed in r2SCAN+D3(BJ)
  FREE ENERGIE OF THE ION-ELECTRON SYSTEM (eV)
  ---------------------------------------------------
  free  energy   TOTEN  =      -455.05798790 eV
  energy  without entropy=     -455.05798790  energy(sigma->0) =     -455.05798790
 Edisp (eV)   -4.72745
  in kB      -2.93153    -2.88460    -2.77021     0.01250    -0.00720    -0.02490
  external pressure =       -2.86 kB  Pullay stress =        0.00 kB
 VOLUME and BASIS-vectors are now :
 -----------------------------------------------------------------------------
  energy-cutoff  :      600.00
  volume of cell :     1418.52
      direct lattice vectors                 reciprocal lattice vectors
    10.686697428  0.002929270 -0.010946632     0.093575669 -0.048373118 -0.011586976
     4.989237824  9.654122316 -0.011110435    -0.000053412  0.103582187 -0.024425557
     3.378561863  3.243109902 13.745765000     0.000074477  0.000045201  0.072720709
  length of vectors
    10.686703436 10.867138317 14.521656157     0.105974631  0.106423119  0.072720762

VASP's OUTCAR for polymorph S1808, relaxed in r2SCAN+D4
  FREE ENERGIE OF THE ION-ELECTRON SYSTEM (eV)
  ---------------------------------------------------
  free  energy   TOTEN  =      -454.42656073 eV
  energy  without entropy=     -454.42656073  energy(sigma->0) =     -454.42656073
  Edisp (eV):   -4.03673
  in kB      -2.49314    -2.56299    -2.46677     0.00986     0.03815    -0.04917
  external pressure =       -2.51 kB  Pullay stress =        0.00 kB
 VOLUME and BASIS-vectors are now :
 -----------------------------------------------------------------------------
  energy-cutoff  :      600.00
  volume of cell :     1438.84
      direct lattice vectors                 reciprocal lattice vectors
    10.726336595  0.016585335  0.011440749     0.093315377 -0.048201136 -0.011599516
     5.020123567  9.712924765  0.024200843    -0.000133194  0.103085645 -0.024563957
     3.424095769  3.300334609 13.831690421    -0.000076952 -0.000140496  0.072350316
  length of vectors
    10.726355518 10.933578271 14.626424727     0.105667676  0.105971959  0.072350494

VASP's OUTCAR for polymorph S1978, relaxed in r2SCAN+D3(BJ)
  FREE ENERGIE OF THE ION-ELECTRON SYSTEM (eV)
  ---------------------------------------------------
  free  energy   TOTEN  =      -455.02578792 eV
  energy  without entropy=     -455.02578792  energy(sigma->0) =     -455.02578792
 Edisp (eV)   -4.76121
  in kB      -2.46915    -2.47545    -2.45331     0.03412     0.01705     0.01888
  external pressure =       -2.47 kB  Pullay stress =        0.00 kB
 VOLUME and BASIS-vectors are now :
 -----------------------------------------------------------------------------
  energy-cutoff  :      600.00
  volume of cell :     1410.94
      direct lattice vectors                 reciprocal lattice vectors
     9.712753394  0.005524764  0.008913303     0.102932924  0.001991371  0.025455064
    -0.232995910 12.170528263 -0.009942422    -0.000074736  0.082189184  0.030495909
    -2.866176852 -4.431656277 11.936683304    -0.000076924  0.000066971  0.083781758
  length of vectors
     9.712759055 12.172762388 13.051396684     0.106052406  0.087664520  0.083781820

VASP's OUTCAR for polymorph S1978, relaxed in r2SCAN+D4
  FREE ENERGIE OF THE ION-ELECTRON SYSTEM (eV)
  ---------------------------------------------------
  free  energy   TOTEN  =      -454.37939938 eV
  energy  without entropy=     -454.37939938  energy(sigma->0) =     -454.37939938
  Edisp (eV):   -4.03550
  in kB      -2.84112    -2.72601    -2.68162    -0.01776     0.00611     0.00661
  external pressure =       -2.75 kB  Pullay stress =        0.00 kB
 VOLUME and BASIS-vectors are now :
 -----------------------------------------------------------------------------
  energy-cutoff  :      600.00
  volume of cell :     1439.04
      direct lattice vectors                 reciprocal lattice vectors
     9.770197359  0.012079889  0.029692120     0.102273447  0.001965989  0.025073520
    -0.226204426 12.257988780 -0.038461660    -0.000193610  0.081671516  0.030480165
    -2.860615143 -4.492910167 12.020569301    -0.000253246  0.000256464  0.083226327
  length of vectors
     9.770249944 12.260136079 13.147754450     0.105320485  0.087174047  0.083227107

VASP's OUTCAR for polymorph S2029, relaxed in r2SCAN+D3(BJ)
  FREE ENERGIE OF THE ION-ELECTRON SYSTEM (eV)
  ---------------------------------------------------
  free  energy   TOTEN  =      -454.71031442 eV
  energy  without entropy=     -454.71031442  energy(sigma->0) =     -454.71031442
 Edisp (eV)   -4.97293
  in kB      -2.73076    -2.61168    -2.64351     0.02630    -0.02115     0.02009
  external pressure =       -2.66 kB  Pullay stress =        0.00 kB
 VOLUME and BASIS-vectors are now :
 -----------------------------------------------------------------------------
  energy-cutoff  :      600.00
  volume of cell :     1357.91
      direct lattice vectors                 reciprocal lattice vectors
     9.662651086  0.003841108 -0.002852154     0.103488351  0.035792751  0.038326187
    -3.393080476  9.810890038 -0.000376729    -0.000033502  0.101916877  0.023756047
    -4.149503696 -3.340141879 14.323839870     0.000020606  0.000009808  0.069821938
  length of vectors
     9.662652271 10.381067315 15.282254981     0.116016621  0.104648940  0.069821942
